# Local structure and the atoms' vibrations: Na4MnSiPt2Pb4CSeF36, polymorph S74

The nominal charges in Na4MnSiPt2Pb4CSeF36 are Na +1, Mn +4, Si +4, Pt +4, Pb +2, C +4, Se +4 and F -1.

Local structure and the atoms' vibrations of polymorph S74: near contacts, from the learned potential's harmonic phonons
| Pair | Contacts in the primitive cell | Mean length (Å) | Static variance (Å²) | Thermal σ² at 20 K (Å²) | At 300 K | Range of lengths (Å) | Range of σ² at 300 K |
| --- | --- | --- | --- | --- | --- | --- | --- |
| C–F | 4 | 1.316 | 0.0000 | 0.0019 | 0.0020 | 1.311 to 1.319 | 0.0019 to 0.0020 |
| Na–F | 29 | 2.407 | 0.0260 | 0.0090 | 0.0336 | 2.212 to 2.771 | 0.0111 to 0.0954 |
| Si–F | 6 | 1.685 | 0.0002 | 0.0022 | 0.0026 | 1.654 to 1.694 | 0.0022 to 0.0027 |
| Mn–F | 6 | 1.808 | 0.0009 | 0.0021 | 0.0025 | 1.763 to 1.855 | 0.0020 to 0.0029 |
| Se–F | 5 | 1.816 | 0.0029 | 0.0022 | 0.0032 | 1.713 to 1.866 | 0.0019 to 0.0039 |
| Pt–F | 12 | 1.930 | 0.0001 | 0.0017 | 0.0019 | 1.910 to 1.944 | 0.0018 to 0.0020 |
| Pb–F | 30 | 2.563 | 0.0354 | 0.0049 | 0.0185 | 2.224 to 2.945 | 0.0054 to 0.0603 |

The atoms' vibrations in S74, where β is the reduced partition function ratio for a nominal isotope one unit heavier than the element's mean mass
| Element | Kinetic energy at 300 K (meV) | Mean force constant (N/m) | 1000 ln β per mass unit at 300 K | At 600 K |
| --- | --- | --- | --- | --- |
| C | 104.38 | 935 | 195.04 | 63.77 |
| F | 48.65 | 168 | 19.10 | 5.21 |
| Na | 41.36 | 48 | 4.17 | 1.06 |
| Si | 63.92 | 665 | 33.44 | 9.46 |
| Mn | 52.73 | 688 | 9.65 | 2.64 |
| Se | 46.84 | 555 | 3.90 | 1.05 |
| Pt | 44.20 | 928 | 1.07 | 0.29 |
| Pb | 39.42 | 107 | 0.12 | 0.03 |

Limits and warnings
The motion is harmonic, so the peaks are symmetric. These values have no error bar of their own.
With the force constants interpolated between the supercell's own wave vectors, S74 has imaginary modes down to 0.19i THz, which are left out of any sum that meets them. At q = (−1/10, −1/10, 1/10) in the conventional cell's reciprocal axes, interpolation gives 0.19i THz, and a supercell that holds that wave vector gives 0.22 THz. So that mode is an artefact of the interpolation.
The potential has no spins, so magnetic order, its heat capacity and its coupling to the lattice are left out.
In S74 63% of the rms force at 600 K isn't harmonic, so its values at that temperature and above are rough.
For Na in S74 64% of the rms force isn't harmonic at 300 K, so that element's motion is rough from there.
No separate long-range electric term is added to the phonons, so the splitting of longitudinal from transverse optical modes is missing at Γ and rough near it.
The Pb–F shell has no clear end, as the next distance after 2.945 Å is 3.061 Å.

Wall time and hardware
The phonons, the pair distributions and the neutron spectra together, in the learned potential, for S74 (50 atoms in the cell): 80 s on one H100 and 20 CPU cores, both shared with up to five other calculations.
